# Excerpts of the DFT runs: NaCr3Cl8O

Calculated with VASP (r²SCAN+rVV10).

The nominal charges in NaCr3Cl8O are Na +1, Cr +3, Cl -1 and O -2.

VASP, the last line of OSZICAR for every state that had DFT:
polymorph F1, state S1, 26 atoms: 1 F= -.25333397E+03 E0= -.25333397E+03  d E =-.371911E-49  mag=    18.0000
    E0 / atoms = -253.33397 / 26 = -9.74361 eV
polymorph F1, state F1-4, 26 atoms: 1 F= -.25323387E+03 E0= -.25323387E+03  d E =-.539154E-76  mag=    18.0000
    E0 / atoms = -253.23387 / 26 = -9.73976 eV
polymorph F1, state F1-6, 52 atoms: 1 F= -.50644859E+03 E0= -.50644859E+03  d E =-.101784E-40  mag=    36.0000
    E0 / atoms = -506.44859 / 52 = -9.73940 eV
polymorph F2, state F2-1, 26 atoms: 1 F= -.25321932E+03 E0= -.25321932E+03  d E =-.123036E-13  mag=    18.0000
    E0 / atoms = -253.21932 / 26 = -9.73920 eV
polymorph F3-3, state F3-3, 26 atoms: 1 F= -.25320867E+03 E0= -.25320867E+03  d E =-.118114E-14  mag=    18.0000
    E0 / atoms = -253.20867 / 26 = -9.73879 eV
polymorph F3, state S20, 26 atoms: 1 F= -.25319726E+03 E0= -.25319726E+03  d E =-.340053E-13  mag=    18.0000
    E0 / atoms = -253.19726 / 26 = -9.73836 eV
polymorph F3-1, state F3-1, 26 atoms: 1 F= -.25319730E+03 E0= -.25319730E+03  d E =-.183975E-30  mag=    18.0000
    E0 / atoms = -253.19730 / 26 = -9.73836 eV
polymorph F2, state F2-5, 52 atoms: 1 F= -.50638317E+03 E0= -.50638317E+03  d E =-.479226E-21  mag=    36.0000
    E0 / atoms = -506.38317 / 52 = -9.73814 eV
polymorph F2, state F3-2, 52 atoms: 1 F= -.50638250E+03 E0= -.50638250E+03  d E =-.237575E-19  mag=    36.0000
    E0 / atoms = -506.38250 / 52 = -9.73813 eV
polymorph S22, state S22, 26 atoms: 1 F= -.25317668E+03 E0= -.25317668E+03  d E =-.138269E-50  mag=    18.0000
    E0 / atoms = -253.17668 / 26 = -9.73756 eV
polymorph F3, state F3-7, 52 atoms: 1 F= -.50631653E+03 E0= -.50631653E+03  d E =-.772107E-63  mag=    36.0000
    E0 / atoms = -506.31653 / 52 = -9.73686 eV
polymorph S29, state S29, 26 atoms: 1 F= -.25315169E+03 E0= -.25315169E+03  d E =-.117060E-45  mag=    18.0000
    E0 / atoms = -253.15169 / 26 = -9.73660 eV
polymorph S34, state S34, 26 atoms: 1 F= -.25312365E+03 E0= -.25312365E+03  d E =-.119393E-16  mag=    18.0000
    E0 / atoms = -253.12365 / 26 = -9.73552 eV
polymorph S39, state S39, 26 atoms: 1 F= -.25311851E+03 E0= -.25311851E+03  d E =-.105949E-36  mag=    18.0000
    E0 / atoms = -253.11851 / 26 = -9.73533 eV
polymorph S54, state S54, 26 atoms: 1 F= -.25307810E+03 E0= -.25307810E+03  d E =-.119801E-42  mag=    18.0000
    E0 / atoms = -253.07810 / 26 = -9.73377 eV
polymorph F1, state F1-60, 52 atoms: 1 F= -.50614417E+03 E0= -.50614417E+03  d E =-.671180E-34  mag=    36.0000
    E0 / atoms = -506.14417 / 52 = -9.73354 eV
polymorph F2, state F2-38, 52 atoms: 1 F= -.50608889E+03 E0= -.50608889E+03  d E =-.131844E-16  mag=    36.0000
    E0 / atoms = -506.08889 / 52 = -9.73248 eV
polymorph S83, state S83, 26 atoms: 1 F= -.25303934E+03 E0= -.25303934E+03  d E =-.561747E-51  mag=    18.0000
    E0 / atoms = -253.03934 / 26 = -9.73228 eV
polymorph F3, state F3-27, 52 atoms: 1 F= -.50604958E+03 E0= -.50604958E+03  d E =-.630983E-21  mag=    36.0000
    E0 / atoms = -506.04958 / 52 = -9.73172 eV
polymorph F2, state F2-240, 52 atoms: 1 F= -.50582856E+03 E0= -.50582856E+03  d E =-.594172E-28  mag=    36.0000
    E0 / atoms = -505.82856 / 52 = -9.72747 eV
polymorph F3, state F3-129, 52 atoms: 1 F= -.50577793E+03 E0= -.50577793E+03  d E =-.299160E-24  mag=    36.0000
    E0 / atoms = -505.77793 / 52 = -9.72650 eV
polymorph F1, state F1-SQS, 52 atoms: 1 F= -.50504675E+03 E0= -.50502290E+03  d E =-.477078E-01  mag=    36.0000
    E0 / atoms = -505.02290 / 52 = -9.71198 eV
polymorph S431, state S431, 26 atoms: 1 F= -.25244510E+03 E0= -.25244510E+03  d E =-.591833E-30  mag=    18.0000
    E0 / atoms = -252.44510 / 26 = -9.70943 eV
polymorph S588, state S588, 13 atoms: 1 F= -.12616904E+03 E0= -.12616904E+03  d E =-.175294E-32  mag=     9.0000
    E0 / atoms = -126.16904 / 13 = -9.70531 eV
The same for the competing phases that are in no reaction up to 1200 K:
ClNa (a lone molecule), 2 atoms: 1 F= -.10822891E+02 E0= -.10822891E+02  d E =-.143676E-12
    E0 / atoms = -10.82289 / 2 = -5.41145 eV

VASP's OSZICAR for state S1:
       N       E                     dE             d eps       ncg     rms          rms(c)
DAV:   1     0.408099120911E+04    0.40810E+04   -0.99947E+04 15840   0.149E+03
DAV:   2     0.460252604903E+03   -0.36207E+04   -0.33579E+04 20535   0.724E+02
DAV:   3    -0.263135547899E+03   -0.72339E+03   -0.67744E+03 25740   0.349E+02
DAV:   4    -0.343324840899E+03   -0.80189E+02   -0.77675E+02 27525   0.165E+02
DAV:   5    -0.349100549792E+03   -0.57757E+01   -0.56635E+01 28305   0.479E+01
DAV:   6    -0.349560974066E+03   -0.46042E+00   -0.45442E+00 27765   0.135E+01    0.443E+01
DAV:   7    -0.253811987749E+03    0.95749E+02   -0.58865E+01 23745   0.812E+01    0.228E+01
DAV:   8    -0.252375858273E+03    0.14361E+01   -0.25155E+01 27600   0.409E+01    0.187E+01
DAV:   9    -0.253065704203E+03   -0.68985E+00   -0.24161E+00 27690   0.153E+01    0.149E+01
DAV:  10    -0.253159358014E+03   -0.93654E-01   -0.28658E+00 27345   0.140E+01    0.461E+00
DAV:  11    -0.253337283603E+03   -0.17793E+00   -0.47948E-01 27300   0.877E+00    0.268E+00
DAV:  12    -0.253336374349E+03    0.90925E-03   -0.16437E-01 27615   0.544E+00    0.857E-01
DAV:  13    -0.253337182302E+03   -0.80795E-03   -0.18649E-02 27915   0.908E-01    0.506E-01
DAV:  14    -0.253334207781E+03    0.29745E-02   -0.92452E-03 27555   0.517E-01    0.225E-01
DAV:  15    -0.253333917996E+03    0.28979E-03   -0.21728E-03 28530   0.396E-01    0.131E-01
DAV:  16    -0.253333985107E+03   -0.67112E-04   -0.48873E-04 27300   0.104E-01    0.946E-02
DAV:  17    -0.253333964188E+03    0.20919E-04   -0.13308E-04 27465   0.868E-02    0.434E-02
DAV:  18    -0.253333974249E+03   -0.10061E-04   -0.47606E-05 21075   0.654E-02    0.210E-02
DAV:  19    -0.253333978644E+03   -0.43949E-05   -0.23746E-05 15570   0.395E-02
   1 F= -.25333398E+03 E0= -.25333398E+03  d E =-.139386E-17  mag=    18.0000

VASP's OUTCAR for state S1, positions and forces, with the atoms in the order O O Na Na Cl Cl Cl Cl Cl Cl Cl Cl Cl Cl Cl Cl Cl Cl Cl Cl Cr Cr Cr Cr Cr Cr:
 POSITION                                       TOTAL-FORCE (eV/Angst)
 -----------------------------------------------------------------------------------
      4.69845      5.08443      2.45371         0.013175     -0.016085      0.006353
      0.22016     -2.15839     12.54087        -0.013175      0.016085     -0.006353
      1.44443      2.58267     12.51330         0.005464     -0.005009     -0.002790
      3.47418      0.34337      2.48129        -0.005464      0.005009      0.002790
      1.36827      0.57239      0.57897         0.006321     -0.004588      0.000007
      0.39839      3.41213      9.56532         0.002771      0.001697     -0.000409
      4.12351     -0.66147      9.10941        -0.008758      0.003041      0.007713
      0.54813      0.41209     10.88908         0.005069      0.002661     -0.006671
      3.64706      2.26239     10.69964        -0.009435      0.006032     -0.007029
      4.06221      2.22794      7.36885        -0.007703     -0.003383     -0.002770
      0.85640      0.69809      7.62574         0.007703      0.003383      0.002770
      3.65511     -0.87772     12.48013        -0.002428     -0.001959      0.000696
      0.46644      0.48055     14.15024         0.003191      0.000894      0.007982
      3.55034      2.35365     14.41562        -0.006321      0.004588     -0.000007
      4.52022     -0.48609      5.42927        -0.002771     -0.001697      0.000409
      0.79510      3.58751      5.88518         0.008758     -0.003041     -0.007713
      4.45217      2.44549      0.84435        -0.003191     -0.000894     -0.007982
      1.26350      3.80376      2.51446         0.002428      0.001959     -0.000696
      1.27155      0.66365      4.29494         0.009435     -0.006032      0.007029
      4.37048      2.51395      4.10550        -0.005069     -0.002661      0.006671
     -0.33191      1.55593      5.80382        -0.000407      0.006668      0.003760
      5.34585     -1.64297     10.99301         0.013176     -0.012218      0.011962
      5.25052      1.37011      9.19077         0.000407     -0.006668     -0.003760
      5.29901     -1.57386     14.02954         0.010472     -0.011159     -0.003316
     -0.42723      4.56901      4.00158        -0.013176      0.012218     -0.011962
     -0.38040      4.49990      0.96505        -0.010472      0.011159      0.003316
 -----------------------------------------------------------------------------------
    total drift:                               -0.000000      0.000000     -0.000000
